# Carrier masses: KRb3Ca6Au2F18, polymorph S5

The nominal charges in KRb3Ca6Au2F18 are K +1, Rb +1, Ca +2, Au +1 and F -1.

Band edges (VASP, r²SCAN without spin–orbit coupling; interpolated by BoltzTraP2)
| State | Share that it stands for at 300 K | k-points | Valence top (eV) | Conduction bottom (eV) | Gap (eV) | Fit's miss at held-out points (meV) |
| --- | --- | --- | --- | --- | --- | --- |
| S5 | 1.00 | 97 | 1.883 | 4.677 | 2.793 | 4.2 |

Effective masses at 300 K and a net doping of 10¹⁷ per cm³, in mₑ (BoltzTraP2; the conductivity mass is the harmonic mean of three perpendicular axes; k and [u v w], a lattice direction within 8°, refer to the cell that was run, which may be oblique and unlike the conventional one, and directions in round brackets are Cartesian in its frame; ± is the largest change with a tenth of the k-points left out)
| State | Carriers | Edge's character in the run that relaxed the cell | Edge at k | Valleys there, with spin | Band's width (eV) | Conductivity mass | Lightest | Heaviest | Density-of-states mass |
| --- | --- | --- | --- | --- | --- | --- | --- | --- | --- |
| S5 | holes | Au d 78%, F p 12% | (−0.398, 0, 0) | 4 | 0.46 | 2.90 ± 0.11 | 0.97 along [−1 0 0] | over 30 along [0 0 −1] | 5.4 |
| S5 | electrons | Au d 48%, F p 28% | (0, 0, 0) | 2 | 0.91 | 8.76 ± 0.03 | 3.1 along [−1 0 0] | over 30 along [0 0 −1] | 4.6 |

The undoped crystal, with the gap for atoms at rest widened by 3.44 eV, as the dielectric-dependent hybrid of r²SCAN widens it
| State | T (K) | Gap (eV) | N_c (per cm³) | N_v (per cm³) | Carriers of each kind (per cm³) |
| --- | --- | --- | --- | --- | --- |
| S5 | 300 | 6.24 | 2.5×10²⁰ | 3.2×10²⁰ | 1.2×10⁻³² |
| S5 | 600 | 6.24 | 5.1×10²⁰ | 5.5×10²⁰ | 3.4×10⁻⁶ |
| S5 | 900 | 6.24 | 7.4×10²⁰ | 7.3×10²⁰ | 2600 |

No mobility from the Boltzmann equation
For holes: It would need the static permittivity and the elastic constants of this cell from DFT.
For electrons: The electrons' conductivity mass is over 3 electron masses, so they would go only about an atomic spacing between collisions, and band transport doesn't describe them.

Wall time and hardware
VASP, r²SCAN, the density and the bands at 97 k-points, with their fit; 60 atoms; 19459 s on 16 CPUs (AMD EPYC)
BoltzTraP2, four fits of the bands with their transport sums; 60 atoms; 12 s on 4 CPUs (AMD EPYC)
BoltzTraP2, one fit with the sums for the Hall factor; 60 atoms; 4 s on 16 CPUs (AMD EPYC)
